# A search for the first reaction for F2-1: Al2ZnW3O13

Its self-consistent runs, the preliminary ones and those for corrections included. Energies and band edges depend on the cutoff and k-points, and different programs and functionals share no zero
| Program | Functional | Cutoff (eV) | Cell | Å³/atom | k-points | Energy (eV) | Pressure (GPa) | Largest force (eV/Å) |
| --- | --- | --- | --- | --- | --- | --- | --- | --- |
| VASP | r2scan+rvv10 (spin) | 500 | W8O24 | 13.453 | 10 | −637.95511 |  | 0.4422 |
| VASP | r2scan+rvv10 | 600 | W8O24 | 12.776 | 6 | −638.16616 | −0.119 | 0.0266 |
| VASP | r2scan+rvv10 | 600 | W8O24 | 12.776 | 26 | −638.22368 | −0.127 | 0.0668 |
| VASP | r2scan+rvv10 (spin) | 500 | Al4Zn2O8 | 9.410 | 8 | −131.18858 |  | 0.1236 |
| VASP | r2scan+rvv10 | 600 | Al4Zn2O8 | 9.356 | 4 | −131.17657 | 0.178 | 0.0061 |
| VASP | r2scan+rvv10 | 600 | Al4Zn2O8 | 9.356 | 16 | −131.18080 | 0.045 | 0.0044 |
| VASP | r2scan+rvv10 (spin) | 500 | Al4W2O12 | 9.630 | 9 | −254.64002 |  | 0.0987 |
| VASP | r2scan+rvv10 | 600 | Al4W2O12 | 9.557 | 6 | −254.68180 | −0.062 | 0.0104 |
| VASP | r2scan+rvv10 | 600 | Al4W2O12 | 9.557 | 24 | −254.68139 | −0.041 | 0.0110 |
| VASP | r2scan+rvv10 (spin) | 500 | Zn2W2O8 | 10.999 | 15 | −195.58660 |  | 0.2011 |
| VASP | r2scan+rvv10 | 600 | Zn2W2O8 | 10.852 | 14 | −195.61184 | 0.169 | 0.0097 |
| VASP | r2scan+rvv10 | 600 | Zn2W2O8 | 10.852 | 52 | −195.61154 | 0.136 | 0.0105 |
| VASP | r2scan+rvv10 | 600 | C1O2 | 650.000 | 1 | −25.19197 | −0.000 | 0.0070 |
| VASP | r2scan+rvv10 | 600 | C1O2 | 650.000 | 1 | −25.19196 | −0.000 | 0.0071 |
| VASP | r2scan+rvv10 (spin) | 500 | C4O8 | 17.268 | 4 | −101.83379 |  | 0.3835 |
| VASP | r2scan+rvv10 | 600 | C4O8 | 13.412 | 4 | −102.13508 | −0.073 | 0.0234 |
| VASP | r2scan+rvv10 | 600 | C4O8 | 13.446 | 4 | −102.13466 | −0.009 | 0.0005 |
| VASP | r2scan+rvv10 | 600 | C4O8 | 13.446 | 15 | −102.13500 | −0.185 | 0.0004 |
| VASP | r2scan+rvv10 (spin) | 500 | C4O8 | 14.733 | 6 | −102.00402 |  | 0.3249 |
| VASP | r2scan+rvv10 | 600 | C4O8 | 13.441 | 4 | −102.13432 | −0.039 | 0.0099 |
| VASP | r2scan+rvv10 | 600 | C4O8 | 13.441 | 15 | −102.13514 | −0.208 | 0.0097 |
| VASP | r2scan+rvv10 (spin) | 500 | C2O4 | 14.759 | 18 | −50.96311 |  | 0.3321 |
| VASP | r2scan+rvv10 | 600 | C2O4 | 13.429 | 15 | −51.01568 | −0.078 | 0.0307 |
| VASP | r2scan+rvv10 | 600 | C2O4 | 13.429 | 60 | −51.01582 | −0.233 | 0.0301 |
| VASP | r2scan+rvv10 (spin) | 500 | Zn2C2O6 | 9.345 | 13 | −87.47356 |  | 0.1089 |
| VASP | r2scan+rvv10 | 600 | Zn2C2O6 | 9.238 | 10 | −87.49467 | 0.017 | 0.0009 |
| VASP | r2scan+rvv10 | 600 | Zn2C2O6 | 9.238 | 32 | −87.49446 | −0.023 | 0.0006 |
| VASP | r2scan+rvv10 (spin) | 500 | Al4O6 | 8.514 | 13 | −95.09788 |  | 0.0292 |
| VASP | r2scan+rvv10 | 600 | Al4O6 | 8.441 | 10 | −95.10422 | 0.030 | 0.0027 |
| VASP | r2scan+rvv10 | 600 | Al4O6 | 8.441 | 32 | −95.10554 | 0.064 | 0.0028 |
